# A swap for F1-1: Ti2Si3Se9O

Its self-consistent runs, the preliminary ones and those for corrections included. Energies and band edges depend on the cutoff and k-points, and different programs and functionals share no zero. A gap that is reported also takes in k-points off these meshes
| Program | Functional | Cutoff (eV) | Cell | Å³/atom | k-points | Energy (eV) | Band edges on its mesh (eV) | Pressure (GPa) | Largest force (eV/Å) |
| --- | --- | --- | --- | --- | --- | --- | --- | --- | --- |
| Our DFT code | r2scan+rvv10 | 500 | Ti4Si6O2Se18 | 23.927 | 9 | −113590.25786 | 6.9133 6.9716 | −0.211 | 0.0711 |
| Our DFT code | r2scan+rvv10 | 500 | Ti4Si6O2Se18 | 23.775 | 30 | −113590.26756 | 7.0201 7.0325 | −0.001 | 0.0041 |
| Our DFT code | r2scan+rvv10 | 500 | Ti4Si6O2Se18 | 23.775 | 48 | −113590.26768 | 7.0259 7.0272 | −0.001 | 0.0038 |
| Our DFT code | r2scan+rvv10 | 500 | Ti12Si18O6Se54 | 23.775 | 5 | −340769.50427 | 7.0137 7.1269 | 0.031 | 0.0074 |
| Our DFT code | r2scan+rvv10 (spin) | 500 | Ti12Si18O6Se54 | 23.775 | 5 | −340769.50427 | 7.0137 7.1269 | 0.031 | 0.0074 |
| Our DFT code | r2scan+rvv10 (spin) | 500 | Ti12Si18O6Se54 | 23.775 | 5 | −340769.50427 | 7.0137 7.1268 | 0.031 | 0.0074 |
| Our DFT code | r2scan+rvv10 | 500 | Ti12Si18O6Se54 | 23.775 | 5 | −340769.50040 | 6.9772 7.0632 | 0.075 | 0.0093 |
| Our DFT code | r2scan+rvv10 (spin) | 500 | Ti12Si18O6Se54 | 23.775 | 5 | −340769.50040 | 6.9772 7.0632 | 0.075 | 0.0092 |
| Our DFT code | r2scan+rvv10 | 500 | Ti12Si18O6Se54 | 23.775 | 5 | −340769.47487 | 6.9491 7.1353 | −0.061 | 0.0106 |
| Our DFT code | r2scan+rvv10 (spin) | 500 | Ti12Si18O6Se54 | 23.775 | 5 | −340769.47487 | 6.9491 7.1353 | −0.061 | 0.0104 |
| Our DFT code | r2scan+rvv10 | 500 | Ti4Si6O2Se18 | 23.775 | 98 | −113590.26873 | 6.9780 7.0712 | 0.001 | 0.0281 |
| Our DFT code | r2scan+rvv10 | 500 | Ti4Si6O2Se18 | 23.775 | 32 | −113590.26768 | 7.0259 7.0272 |  |  |
| Our DFT code | r2scan+rvv10 | 500 | Ti4Si6O2Se18 | 23.775 | 10 | −113590.26793 | 6.9614 7.0824 | 0.002 | 0.0353 |
| Our DFT code | r2scan+rvv10 | 500 | Ti12Si18O6Se54 | 23.775 | 34 | −340769.50453 | 7.0264 7.1192 | 0.031 | 0.0106 |
| Our DFT code | r2scan+rvv10 | 500 | Ti12Si18O6Se54 | 23.775 | 34 | −340769.49830 | 6.9930 7.0526 | 0.075 | 0.0111 |
| Our DFT code | r2scan+rvv10 | 500 | Ti12Si18O6Se54 | 23.775 | 34 | −340769.47918 | 6.9602 7.1296 | −0.062 | 0.0149 |
| Our DFT code | r2scan+rvv10 | 500 | Ti12Si18O6Se54 | 23.775 | 5 | −340770.80311 | 6.9744 7.0779 | −0.005 | 0.0147 |
